# HSE06 under pressure for S1: CsNa5O3

Its self-consistent runs, the preliminary ones and those for corrections included. Energies and band edges depend on the cutoff and k-points, and different programs and functionals share no zero. A gap that is reported also takes in k-points off these meshes
| Program | Functional | Cutoff (eV) | Cell | Å³/atom | k-points | Energy (eV) | Band edges on its mesh (eV) | Pressure (GPa) | Largest force (eV/Å) |
| --- | --- | --- | --- | --- | --- | --- | --- | --- | --- |
| Our DFT code | r2scan+rvv10 | 500 | Cs2Na10O6 | 15.853 | 25 | −29667.25281 | 4.8973 7.3543 | 0.208 | 0.0004 |
| Our DFT code | r2scan+rvv10 | 500 | Cs2Na10O6 | 16.079 | 25 | −29667.24655 | 4.7764 7.1841 | −0.440 | 0.0004 |
| Our DFT code | r2scan+rvv10 | 500 | Cs2Na10O6 | 16.012 | 25 | −29667.25371 | 4.8192 7.2356 | −0.090 | 0.0020 |
| Our DFT code | r2scan+rvv10 | 500 | Cs2Na10O6 | 15.539 | 25 | −29667.22995 | 5.0631 7.5875 | 1.040 | 0.0001 |
| Our DFT code | r2scan+rvv10 | 500 | Cs2Na10O6 | 16.173 | 25 | −29667.24832 | 4.7363 7.1136 | −0.507 | 0.0015 |
| Our DFT code | r2scan+rvv10 | 500 | Cs2Na10O6 | 15.539 | 25 | −29667.23004 | 5.0630 7.5880 | 1.043 | 0.0007 |
| Our DFT code | r2scan+rvv10 | 500 | Cs2Na10O6 | 16.173 | 25 | −29667.24824 | 4.7360 7.1137 | −0.512 | 0.0015 |
| Our DFT code | hse06 | 500 | Cs2Na10O6 | 15.853 | 10 | −29625.47857 | 4.1969 7.5561 |  |  |
| Our DFT code | r2scan+rvv10 | 500 | Cs2Na10O6 | 15.539 | 10 | −29667.22985 | 5.0630 7.5880 |  |  |
| Our DFT code | r2scan+rvv10 | 500 | Cs2Na10O6 | 15.853 | 10 | −29667.25258 | 4.8974 7.3543 |  |  |
| Our DFT code | r2scan+rvv10 | 500 | Cs2Na10O6 | 16.173 | 9 | −29667.24801 | 4.7362 7.1137 |  |  |
| Our DFT code | hse06 | 500 | Cs2Na10O6 | 15.539 | 10 | −29625.41645 | 4.3546 7.8002 |  |  |
| Our DFT code | hse06 | 500 | Cs2Na10O6 | 15.853 | 10 | −29625.47881 | 4.1957 7.5544 |  |  |
| Our DFT code | hse06 | 500 | Cs2Na10O6 | 16.173 | 10 | −29625.51490 | 4.0412 7.2951 |  |  |
